# A comparison of magnetic orders under pressure for F1-1: Zr2Ti2Mn3Fe2Sn3F44

Its self-consistent runs
| Program | Functional | Cutoff (eV) | Cell | Å³/atom | k-points | Energy (eV) | Pressure (GPa) | Largest force (eV/Å) |
| --- | --- | --- | --- | --- | --- | --- | --- | --- |
| Our DFT code | r2scan+rvv10 (spin) | 500 | Mn3Fe2Zr2Ti2Sn3F44 | 12.572 | 71 | −87841.08419 | −0.107 | 0.0012 |
| Our DFT code | r2scan+rvv10 (spin) | 500 | Mn3Fe2Zr2Ti2Sn3F44 | 12.698 | 71 | −87841.03820 | −0.849 | 0.0011 |
| Our DFT code | r2scan+rvv10 (spin) | 500 | Mn3Fe2Zr2Ti2Sn3F44 | 12.698 | 71 | −87841.04124 | −0.765 | 0.0014 |
| Our DFT code | r2scan+rvv10 (spin) | 500 | Mn3Fe2Zr2Ti2Sn3F44 | 12.698 | 71 | −87841.06836 | −0.403 | 0.0016 |
| Our DFT code | r2scan+rvv10 (spin) | 500 | Mn3Fe2Zr2Ti2Sn3F44 | 12.572 | 71 | −87841.07394 | −0.122 | 0.0013 |
| Our DFT code | r2scan+rvv10 (spin) | 500 | Mn3Fe2Zr2Ti2Sn3F44 | 12.572 | 71 | −87841.07284 | −0.100 | 0.0018 |
| Our DFT code | r2scan+rvv10 (spin) | 500 | Mn3Fe2Zr2Ti2Sn3F44 | 12.572 | 71 | −87841.07094 | −0.099 | 0.0014 |
| Our DFT code | r2scan+rvv10 (spin) | 500 | Mn3Fe2Zr2Ti2Sn3F44 | 12.323 | 71 | −87841.04523 | 0.910 | 0.0022 |
| Our DFT code | r2scan+rvv10 (spin) | 500 | Mn3Fe2Zr2Ti2Sn3F44 | 12.826 | 71 | −87841.03966 | −0.924 | 0.0019 |
| Our DFT code | r2scan+rvv10 (spin) | 500 | Mn3Fe2Zr2Ti2Sn3F44 | 12.323 | 71 | −87841.04631 | 0.939 | 0.0019 |
| Our DFT code | r2scan+rvv10 (spin) | 500 | Mn3Fe2Zr2Ti2Sn3F44 | 12.826 | 71 | −87841.03915 | −0.967 | 0.0019 |
| Our DFT code | r2scan+rvv10 (spin) | 500 | Mn3Fe2Zr2Ti2Sn3F44 | 12.323 | 71 | −87840.89283 | 1.049 | 0.1188 |
| Our DFT code | r2scan+rvv10 (spin) | 500 | Mn3Fe2Zr2Ti2Sn3F44 | 12.572 | 71 | −87840.93292 | −0.001 | 0.1127 |
| Our DFT code | r2scan+rvv10 (spin) | 500 | Mn3Fe2Zr2Ti2Sn3F44 | 12.826 | 71 | −87840.88982 | −0.864 | 0.1113 |
